# HSE06 under pressure for S2: SrLi2ThO4

Its self-consistent runs, the preliminary ones and those for corrections included. Energies and band edges depend on the cutoff and k-points, and different programs and functionals share no zero. A gap that is reported also takes in k-points off these meshes
| Program | Functional | Cutoff (eV) | Cell | Å³/atom | k-points | Energy (eV) | Band edges on its mesh (eV) | Pressure (GPa) | Largest force (eV/Å) |
| --- | --- | --- | --- | --- | --- | --- | --- | --- | --- |
| Our DFT code | r2scan+rvv10 | 500 | Li8Sr4Th4O16 | 14.409 | 50 | −77966.37864 | 6.5046 10.7988 | −0.259 | 0.0016 |
| Our DFT code | r2scan+rvv10 | 500 | Li8Sr4Th4O16 | 14.554 | 50 | −77966.35099 | 6.3841 10.6658 | −1.079 | 0.0017 |
| Our DFT code | r2scan+rvv10 | 500 | Li8Sr4Th4O16 | 14.554 | 50 | −77966.35134 | 6.3905 10.6406 | −1.074 | 0.0016 |
| Our DFT code | r2scan+rvv10 | 500 | Li8Sr4Th4O16 | 14.554 | 50 | −77966.34654 | 6.3952 10.6527 | −1.259 | 0.0009 |
| Our DFT code | r2scan+rvv10 | 500 | Li8Sr4Th4O16 | 14.409 | 50 | −77966.37020 | 6.5054 10.7967 | −0.245 | 0.0014 |
| Our DFT code | r2scan+rvv10 | 500 | Li8Sr4Th4O16 | 14.409 | 50 | −77966.36299 | 6.5014 10.7980 | −0.254 | 0.0009 |
| Our DFT code | r2scan+rvv10 | 500 | Li8Sr4Th4O16 | 14.409 | 50 | −77966.36995 | 6.5116 10.8138 | −0.366 | 0.0011 |
| Our DFT code | r2scan+rvv10 | 500 | Li8Sr4Th4O16 | 14.124 | 50 | −77966.34477 | 6.7426 11.0985 | 1.457 | 0.0014 |
| Our DFT code | r2scan+rvv10 | 500 | Li8Sr4Th4O16 | 14.700 | 50 | −77966.31568 | 6.2680 10.5037 | −1.891 | 0.0007 |
| Our DFT code | hse06 | 500 | Li8Sr4Th4O16 | 14.409 | 10 | −77895.19034 | 5.7975 11.1306 |  |  |
| Our DFT code | r2scan+rvv10 | 500 | Li8Sr4Th4O16 | 14.124 | 13 | −77966.34476 | 6.7427 11.0985 |  |  |
| Our DFT code | r2scan+rvv10 | 500 | Li8Sr4Th4O16 | 14.409 | 13 | −77966.37861 | 6.5046 10.7988 |  |  |
| Our DFT code | r2scan+rvv10 | 500 | Li8Sr4Th4O16 | 14.700 | 13 | −77966.31568 | 6.2681 10.5037 |  |  |
| Our DFT code | hse06 | 500 | Li8Sr4Th4O16 | 14.124 | 10 | −77895.11817 | 6.0359 11.4326 |  |  |
| Our DFT code | hse06 | 500 | Li8Sr4Th4O16 | 14.409 | 10 | −77895.19614 | 5.7997 11.1292 |  |  |
| Our DFT code | hse06 | 500 | Li8Sr4Th4O16 | 14.700 | 10 | −77895.17401 | 5.5647 10.8308 |  |  |
